# The insertion of one atom for S12: CaTi2V4O15

Its self-consistent runs, the preliminary ones and those for corrections included. Energies and band edges depend on the cutoff and k-points, and different programs and functionals share no zero
| Program | Functional | Cutoff (eV) | Cell | Å³/atom | k-points | Energy (eV) | Pressure (GPa) | Largest force (eV/Å) |
| --- | --- | --- | --- | --- | --- | --- | --- | --- |
| VASP | r2scan+rvv10 | 600 | Ca1Ti2V4O15Li1 | 13.528 | 7 | −260.54251 | −0.176 | 1.6443 |
| VASP | r2scan+rvv10 (spin) | 600 | Ca1Ti2V4O15Li1 | 13.528 | 7 | −260.84584 | 0.036 | 0.7823 |
| VASP | r2scan+rvv10 (spin) | 600 | Ca1Ti2V4O15Li1 | 13.633 | 7 | −260.94104 | 0.067 | 0.0361 |
| VASP | r2scan+rvv10 (spin) | 600 | Ca1Ti2V4O15Li1 | 13.633 | 7 | −260.94106 | 0.047 | 0.0361 |
| VASP | r2scan+rvv10 | 600 | Ca1Ti2V4O15Li1 | 13.522 | 7 | −260.80082 | 0.473 | 0.3600 |
| VASP | r2scan+rvv10 (spin) | 600 | Ca1Ti2V4O15Li1 | 13.522 | 7 | −260.88932 | 0.546 | 0.2974 |
| VASP | r2scan+rvv10 (spin) | 600 | Ca1Ti2V4O15Li1 | 13.610 | 7 | −260.95770 | 0.009 | 0.0382 |
| VASP | r2scan+rvv10 (spin) | 600 | Ca1Ti2V4O15Li1 | 13.621 | 7 | −260.95870 | 0.024 | 0.0112 |
| VASP | r2scan+rvv10 (spin) | 600 | Ca1Ti2V4O15Li1 | 13.618 | 7 | −260.95874 | −0.025 | 0.0321 |
| VASP | r2scan+rvv10 (spin) | 600 | Ca1Ti2V4O15Li1 | 13.616 | 7 | −260.95817 | −0.002 | 0.0368 |
| VASP | r2scan+rvv10 (spin) | 600 | Ca1Ti2V4O15Li1 | 13.622 | 7 | −260.95877 | −0.009 | 0.0084 |
| VASP | r2scan+rvv10 (spin) | 600 | Ca1Ti2V4O15Li1 | 13.622 | 20 | −260.94913 | 0.006 | 0.0747 |
| VASP | r2scan+rvv10 | 600 | Ca1Ti2V4O15 | 14.214 | 6 | −254.45199 | −0.017 | 0.0053 |
| VASP | r2scan+rvv10 | 600 | Ca1Ti2V4O15 | 14.214 | 13 | −254.45417 | −0.072 | 0.0052 |
